# A comparison of methods: K6Rb6Tl6Hg7Au7F32 (part 2 of 2)

The nominal charges in K6Rb6Tl6Hg7Au7F32 are K +1, Rb +1, Tl +1, Hg +1, Au +1 and F -1.

VASP's OUTCAR for K2TlF5, relaxed in r2SCAN+rVV10
  FREE ENERGIE OF THE ION-ELECTRON SYSTEM (eV)
  ---------------------------------------------------
  free  energy   TOTEN  =      -416.13755413 eV
  energy  without entropy=     -416.13755413  energy(sigma->0) =     -416.13755413
  in kB      -2.31643    -2.30179    -2.57992     0.00000     0.00000     0.00000
  external pressure =       -2.40 kB  Pullay stress =        0.00 kB
 VOLUME and BASIS-vectors are now :
 -----------------------------------------------------------------------------
  energy-cutoff  :      600.00
  volume of cell :      490.86
      direct lattice vectors                 reciprocal lattice vectors
     0.000000000  0.000000000 -6.475954369    -0.000000000 -0.000000000 -0.154417394
     0.000000000 -7.245445670  0.000000000    -0.000000000 -0.138017735 -0.000000000
   -10.461409145  0.000000000  0.000000000    -0.095589417 -0.000000000 -0.000000000
  length of vectors
     6.475954369  7.245445670 10.461409145     0.154417394  0.138017735  0.095589417

VASP's OUTCAR for KRb2TlF6, relaxed in r2SCAN+D3(BJ)
  FREE ENERGIE OF THE ION-ELECTRON SYSTEM (eV)
  ---------------------------------------------------
  free  energy   TOTEN  =      -279.48607221 eV
  energy  without entropy=     -279.48607221  energy(sigma->0) =     -279.48607221
 Edisp (eV)   -1.23925
  in kB      -2.10706    -2.00940    -2.09055     0.00000     0.00000     0.01520
  external pressure =       -2.07 kB  Pullay stress =        0.00 kB
 VOLUME and BASIS-vectors are now :
 -----------------------------------------------------------------------------
  energy-cutoff  :      600.00
  volume of cell :      385.75
      direct lattice vectors                 reciprocal lattice vectors
     6.411757494  0.000000000  0.003063557     0.155963649  0.000000000 -0.000358568
     0.000000000  6.595886865  0.000000000     0.000000000  0.151609635  0.000000000
     0.020970169  0.000000000  9.121240308    -0.000052384  0.000000000  0.109634333
  length of vectors
     6.411758226  6.595886865  9.121264413     0.155964062  0.151609635  0.109634346

VASP's OUTCAR for KRb2TlF6, relaxed in r2SCAN+D4
  FREE ENERGIE OF THE ION-ELECTRON SYSTEM (eV)
  ---------------------------------------------------
  free  energy   TOTEN  =      -278.91979418 eV
  energy  without entropy=     -278.91979418  energy(sigma->0) =     -278.91979418
  Edisp (eV):   -0.66612
  in kB      -2.03332    -1.95784    -2.04801     0.00000     0.00000     0.00963
  external pressure =       -2.01 kB  Pullay stress =        0.00 kB
 VOLUME and BASIS-vectors are now :
 -----------------------------------------------------------------------------
  energy-cutoff  :      600.00
  volume of cell :      388.45
      direct lattice vectors                 reciprocal lattice vectors
     6.429034348 -0.000000000  0.001584882     0.155544434  0.000000000 -0.000321818
    -0.000000000  6.610144115  0.000000000     0.000000000  0.151282632  0.000000000
     0.018912060 -0.000000000  9.140784571    -0.000026969 -0.000000000  0.109399855
  length of vectors
     6.429034543  6.610144115  9.140804135     0.155544767  0.151282632  0.109399859

VASP's OUTCAR for KRb2TlF6, relaxed in r2SCAN+rVV10
  FREE ENERGIE OF THE ION-ELECTRON SYSTEM (eV)
  ---------------------------------------------------
  free  energy   TOTEN  =      -272.49712452 eV
  energy  without entropy=     -272.49712452  energy(sigma->0) =     -272.49712452
  in kB      -1.78233    -1.37319    -1.70278     0.00000     0.00000     0.04842
  external pressure =       -1.62 kB  Pullay stress =        0.00 kB
 VOLUME and BASIS-vectors are now :
 -----------------------------------------------------------------------------
  energy-cutoff  :      600.00
  volume of cell :      382.43
      direct lattice vectors                 reciprocal lattice vectors
     6.396888002  0.000000000  0.001998698     0.156326087  0.000000000 -0.000235977
     0.000000000  6.571592122  0.000000000     0.000000000  0.152170126  0.000000000
     0.013732435  0.000000000  9.097246481    -0.000034345  0.000000000  0.109923423
  length of vectors
     6.396888314  6.571592122  9.097256846     0.156326265  0.152170126  0.109923428

VASP's OUTCAR for HgAu8, relaxed in r2SCAN+D3(BJ)
  FREE ENERGIE OF THE ION-ELECTRON SYSTEM (eV)
  ---------------------------------------------------
  free  energy   TOTEN  =      -450.98625036 eV
  energy  without entropy=     -450.97576271  energy(sigma->0) =     -450.98100653
 Edisp (eV)   -2.72885
  in kB      -1.16594    -1.16594     4.10051     0.00000     0.00000    -0.00000
  external pressure =        0.59 kB  Pullay stress =        0.00 kB
 VOLUME and BASIS-vectors are now :
 -----------------------------------------------------------------------------
  energy-cutoff  :      600.00
  volume of cell :      158.13
      direct lattice vectors                 reciprocal lattice vectors
    -0.000000000 -0.000000000 -4.111683887    -0.114021490  0.000000000 -0.243209358
     4.385138277 -4.385138277 -2.055841943     0.114021490 -0.114021490  0.000000000
    -4.385138277 -4.385138277  2.055841943    -0.114021490 -0.114021490  0.000000000
  length of vectors
     4.111683887  6.533403517  6.533403517     0.268610670  0.161250737  0.161250737

VASP's OUTCAR for HgAu8, relaxed in r2SCAN+D4
  FREE ENERGIE OF THE ION-ELECTRON SYSTEM (eV)
  ---------------------------------------------------
  free  energy   TOTEN  =      -450.25096556 eV
  energy  without entropy=     -450.24045823  energy(sigma->0) =     -450.24571190
  Edisp (eV):   -1.97649
  in kB      -0.98692    -0.98692     4.14691     0.00000    -0.00000     0.00000
  external pressure =        0.72 kB  Pullay stress =        0.00 kB
 VOLUME and BASIS-vectors are now :
 -----------------------------------------------------------------------------
  energy-cutoff  :      600.00
  volume of cell :      159.25
      direct lattice vectors                 reciprocal lattice vectors
    -0.000000000 -0.000000000 -4.120512853    -0.113741773  0.000000000 -0.242688237
     4.395922332 -4.395922332 -2.060256427     0.113741773 -0.113741773  0.000000000
    -4.395922332 -4.395922332  2.060256427    -0.113741773 -0.113741773  0.000000000
  length of vectors
     4.120512853  6.549268879  6.549268879     0.268020095  0.160855158  0.160855158

VASP's OUTCAR for HgAu8, relaxed in r2SCAN+rVV10
  FREE ENERGIE OF THE ION-ELECTRON SYSTEM (eV)
  ---------------------------------------------------
  free  energy   TOTEN  =      -444.04007570 eV
  energy  without entropy=     -444.02897738  energy(sigma->0) =     -444.03452654
  in kB      -1.47007    -1.47007     4.78835     0.00000    -0.00000    -0.00000
  external pressure =        0.62 kB  Pullay stress =        0.00 kB
 VOLUME and BASIS-vectors are now :
 -----------------------------------------------------------------------------
  energy-cutoff  :      600.00
  volume of cell :      158.59
      direct lattice vectors                 reciprocal lattice vectors
     0.000000000 -0.000000000 -4.106061782    -0.113776749 -0.000000000 -0.243542366
     4.394570988 -4.394570988 -2.053030891     0.113776749 -0.113776749  0.000000000
    -4.394570988 -4.394570988  2.053030891    -0.113776749 -0.113776749  0.000000000
  length of vectors
     4.106061782  6.545184808  6.545184808     0.268808542  0.160904621  0.160904621

VASP's OUTCAR for HgAu3, relaxed in r2SCAN+D3(BJ)
  FREE ENERGIE OF THE ION-ELECTRON SYSTEM (eV)
  ---------------------------------------------------
  free  energy   TOTEN  =      -399.94276958 eV
  energy  without entropy=     -399.92982983  energy(sigma->0) =     -399.93629971
 Edisp (eV)   -2.33202
  in kB      -3.05653    -3.05653    -5.01056     0.00000     0.00000     0.00000
  external pressure =       -3.71 kB  Pullay stress =        0.00 kB
 VOLUME and BASIS-vectors are now :
 -----------------------------------------------------------------------------
  energy-cutoff  :      600.00
  volume of cell :      144.64
      direct lattice vectors                 reciprocal lattice vectors
    -0.000000000 -4.095087731 -0.000000000    -0.000000000 -0.244195013  0.057972562
    -4.095087731  0.000000000 -0.000000000    -0.244195013  0.000000000 -0.057972562
     2.047543865 -2.047543865 -8.624769700     0.000000000  0.000000000 -0.115945125
  length of vectors
     4.095087731  4.095087731  9.097885696     0.250982115  0.250982115  0.115945125

VASP's OUTCAR for HgAu3, relaxed in r2SCAN+D4
  FREE ENERGIE OF THE ION-ELECTRON SYSTEM (eV)
  ---------------------------------------------------
  free  energy   TOTEN  =      -399.31238723 eV
  energy  without entropy=     -399.29956724  energy(sigma->0) =     -399.30597723
  Edisp (eV):   -1.68930
  in kB      -2.76172    -2.76172    -4.69597     0.00000     0.00000     0.00000
  external pressure =       -3.41 kB  Pullay stress =        0.00 kB
 VOLUME and BASIS-vectors are now :
 -----------------------------------------------------------------------------
  energy-cutoff  :      600.00
  volume of cell :      145.69
      direct lattice vectors                 reciprocal lattice vectors
     0.000000000 -4.103248857  0.000000000    -0.000000000 -0.243709323  0.057782640
    -4.103248857  0.000000000 -0.000000000    -0.243709323 -0.000000000 -0.057782640
     2.051624429 -2.051624429 -8.653118020     0.000000000  0.000000000 -0.115565279
  length of vectors
     4.103248857  4.103248857  9.126597233     0.250465701  0.250465701  0.115565279

VASP's OUTCAR for HgAu3, relaxed in r2SCAN+rVV10
  FREE ENERGIE OF THE ION-ELECTRON SYSTEM (eV)
  ---------------------------------------------------
  free  energy   TOTEN  =      -393.77799315 eV
  energy  without entropy=     -393.76474979  energy(sigma->0) =     -393.77137147
  in kB      -3.54532    -3.54532    -5.03870     0.00000    -0.00000     0.00000
  external pressure =       -4.04 kB  Pullay stress =        0.00 kB
 VOLUME and BASIS-vectors are now :
 -----------------------------------------------------------------------------
  energy-cutoff  :      600.00
  volume of cell :      145.02
      direct lattice vectors                 reciprocal lattice vectors
     0.000000000 -4.101544263 -0.000000000     0.000000000 -0.243810608  0.057999740
    -4.101544263 -0.000000000  0.000000000    -0.243810608  0.000000000 -0.057999740
     2.050772131 -2.050772131 -8.620728348    -0.000000000  0.000000000 -0.115999479
  length of vectors
     4.101544263  4.101544263  9.095509327     0.250614410  0.250614410  0.115999479

VASP's OUTCAR for K3TlF6, relaxed in r2SCAN+D3(BJ)
  FREE ENERGIE OF THE ION-ELECTRON SYSTEM (eV)
  ---------------------------------------------------
  free  energy   TOTEN  =      -248.71454632 eV
  energy  without entropy=     -248.71454632  energy(sigma->0) =     -248.71454632
 Edisp (eV)   -1.25936
  in kB      -2.07492    -2.10418    -2.05771     0.00000     0.00000     0.04351
  external pressure =       -2.08 kB  Pullay stress =        0.00 kB
 VOLUME and BASIS-vectors are now :
 -----------------------------------------------------------------------------
  energy-cutoff  :      600.00
  volume of cell :      360.18
      direct lattice vectors                 reciprocal lattice vectors
     6.220767602  0.000000000 -0.006053365     0.160747900  0.000000000 -0.004076138
    -0.000000000  6.555738189  0.000000000    -0.000000000  0.152538123  0.000000000
     0.223946039  0.000000000  8.831609016     0.000110180  0.000000000  0.113226856
  length of vectors
     6.220770547  6.555738189  8.834447897     0.160799571  0.152538123  0.113226910

VASP's OUTCAR for K3TlF6, relaxed in r2SCAN+D4
  FREE ENERGIE OF THE ION-ELECTRON SYSTEM (eV)
  ---------------------------------------------------
  free  energy   TOTEN  =      -248.13579815 eV
  energy  without entropy=     -248.13579815  energy(sigma->0) =     -248.13579815
  Edisp (eV):   -0.67279
  in kB      -1.98308    -2.03727    -1.95184     0.00000     0.00000     0.03856
  external pressure =       -1.99 kB  Pullay stress =        0.00 kB
 VOLUME and BASIS-vectors are now :
 -----------------------------------------------------------------------------
  energy-cutoff  :      600.00
  volume of cell :      363.04
      direct lattice vectors                 reciprocal lattice vectors
     6.238778813  0.000000000 -0.012468786     0.160279991  0.000000000 -0.003896855
    -0.000000000  6.564447619  0.000000000    -0.000000000  0.152335742  0.000000000
     0.215514359  0.000000000  8.864234119     0.000225456  0.000000000  0.112807423
  length of vectors
     6.238791273  6.564447619  8.866853610     0.160327356  0.152335742  0.112807649

VASP's OUTCAR for K3TlF6, relaxed in r2SCAN+rVV10
  FREE ENERGIE OF THE ION-ELECTRON SYSTEM (eV)
  ---------------------------------------------------
  free  energy   TOTEN  =      -241.61181004 eV
  energy  without entropy=     -241.61181004  energy(sigma->0) =     -241.61181004
  in kB      -1.97317    -1.92482    -2.02369     0.00000     0.00000    -0.03666
  external pressure =       -1.97 kB  Pullay stress =        0.00 kB
 VOLUME and BASIS-vectors are now :
 -----------------------------------------------------------------------------
  energy-cutoff  :      600.00
  volume of cell :      357.81
      direct lattice vectors                 reciprocal lattice vectors
     6.205498701  0.000000000  0.029424338     0.161163905  0.000000000 -0.003480248
    -0.000000000  6.546980489  0.000000000     0.000000000  0.152742169  0.000000000
     0.190206734  0.000000000  8.808125116    -0.000538383 -0.000000000  0.113543165
  length of vectors
     6.205568461  6.546980489  8.810178583     0.161201478  0.152742169  0.113544441

VASP's OUTCAR for HgAu7, relaxed in r2SCAN+D3(BJ)
  FREE ENERGIE OF THE ION-ELECTRON SYSTEM (eV)
  ---------------------------------------------------
  free  energy   TOTEN  =      -400.82835198 eV
  energy  without entropy=     -400.82126565  energy(sigma->0) =     -400.82480882
 Edisp (eV)   -2.41746
  in kB       0.97708     0.97708     0.97708    -0.00000     0.00000     0.00000
  external pressure =        0.98 kB  Pullay stress =        0.00 kB
 VOLUME and BASIS-vectors are now :
 -----------------------------------------------------------------------------
  energy-cutoff  :      600.00
  volume of cell :      140.89
      direct lattice vectors                 reciprocal lattice vectors
     0.000000000  4.129975871  4.129975871    -0.121066083  0.121066083  0.121066083
     4.129975871  0.000000000  4.129975871     0.121066083 -0.121066083  0.121066083
     4.129975871  4.129975871  0.000000000     0.121066083  0.121066083 -0.121066083
  length of vectors
     5.840667890  5.840667890  5.840667890     0.209692606  0.209692606  0.209692606

VASP's OUTCAR for HgAu7, relaxed in r2SCAN+D4
  FREE ENERGIE OF THE ION-ELECTRON SYSTEM (eV)
  ---------------------------------------------------
  free  energy   TOTEN  =      -400.17732067 eV
  energy  without entropy=     -400.17055478  energy(sigma->0) =     -400.17393773
  Edisp (eV):   -1.74810
  in kB      -1.90020    -1.90020    -1.90020    -0.00000     0.00000    -0.00000
  external pressure =       -1.90 kB  Pullay stress =        0.00 kB
 VOLUME and BASIS-vectors are now :
 -----------------------------------------------------------------------------
  energy-cutoff  :      600.00
  volume of cell :      142.15
      direct lattice vectors                 reciprocal lattice vectors
    -0.000000000  4.142281515  4.142281515    -0.120706427  0.120706427  0.120706427
     4.142281515  0.000000000  4.142281515     0.120706427 -0.120706427  0.120706427
     4.142281515  4.142281515  0.000000000     0.120706427  0.120706427 -0.120706427
  length of vectors
     5.858070697  5.858070697  5.858070697     0.209069664  0.209069664  0.209069664

VASP's OUTCAR for HgAu7, relaxed in r2SCAN+rVV10
  FREE ENERGIE OF THE ION-ELECTRON SYSTEM (eV)
  ---------------------------------------------------
  free  energy   TOTEN  =      -394.65577053 eV
  energy  without entropy=     -394.64862642  energy(sigma->0) =     -394.65219848
  in kB      -1.75111    -1.75111    -1.75111    -0.00000    -0.00000    -0.00000
  external pressure =       -1.75 kB  Pullay stress =        0.00 kB
 VOLUME and BASIS-vectors are now :
 -----------------------------------------------------------------------------
  energy-cutoff  :      600.00
  volume of cell :      141.53
      direct lattice vectors                 reciprocal lattice vectors
     0.000000000  4.136285815  4.136285815    -0.120881395  0.120881395  0.120881395
     4.136285815 -0.000000000  4.136285815     0.120881395 -0.120881395  0.120881395
     4.136285815  4.136285815 -0.000000000     0.120881395  0.120881395 -0.120881395
  length of vectors
     5.849591497  5.849591497  5.849591497     0.209372718  0.209372718  0.209372718

VASP's OUTCAR for Au, relaxed in r2SCAN+D3(BJ)
  FREE ENERGIE OF THE ION-ELECTRON SYSTEM (eV)
  ---------------------------------------------------
  free  energy   TOTEN  =       -50.19988964 eV
  energy  without entropy=      -50.19871625  energy(sigma->0) =      -50.19930294
 Edisp (eV)   -0.31225
  in kB      -0.00348    -0.00348    -0.00348     0.00000    -0.00000    -0.00000
  external pressure =       -0.00 kB  Pullay stress =        0.00 kB
 VOLUME and BASIS-vectors are now :
 -----------------------------------------------------------------------------
  energy-cutoff  :      600.00
  volume of cell :       17.21
      direct lattice vectors                 reciprocal lattice vectors
     0.000000000  2.049154657  2.049154657    -0.244003057  0.244003057  0.244003057
     2.049154657  0.000000000  2.049154657     0.244003057 -0.244003057  0.244003057
     2.049154657  2.049154657  0.000000000     0.244003057  0.244003057 -0.244003057
  length of vectors
     2.897942307  2.897942307  2.897942307     0.422625691  0.422625691  0.422625691

VASP's OUTCAR for Au, relaxed in r2SCAN+D4
  FREE ENERGIE OF THE ION-ELECTRON SYSTEM (eV)
  ---------------------------------------------------
  free  energy   TOTEN  =       -50.11565613 eV
  energy  without entropy=      -50.11439969  energy(sigma->0) =      -50.11502791
  Edisp (eV):   -0.22613
  in kB       0.04074     0.04074     0.04074    -0.00000    -0.00000     0.00000
  external pressure =        0.04 kB  Pullay stress =        0.00 kB
 VOLUME and BASIS-vectors are now :
 -----------------------------------------------------------------------------
  energy-cutoff  :      600.00
  volume of cell :       17.33
      direct lattice vectors                 reciprocal lattice vectors
    -0.000000000  2.053960761  2.053960761    -0.243432109  0.243432109  0.243432109
     2.053960761  0.000000000  2.053960761     0.243432109 -0.243432109  0.243432109
     2.053960761  2.053960761  0.000000000     0.243432109  0.243432109 -0.243432109
  length of vectors
     2.904739165  2.904739165  2.904739165     0.421636781  0.421636781  0.421636781

VASP's OUTCAR for Au, relaxed in r2SCAN+rVV10
  FREE ENERGIE OF THE ION-ELECTRON SYSTEM (eV)
  ---------------------------------------------------
  free  energy   TOTEN  =       -49.42732930 eV
  energy  without entropy=      -49.42616340  energy(sigma->0) =      -49.42674635
  in kB      -0.28720    -0.28720    -0.28720    -0.00000    -0.00000     0.00000
  external pressure =       -0.29 kB  Pullay stress =        0.00 kB
 VOLUME and BASIS-vectors are now :
 -----------------------------------------------------------------------------
  energy-cutoff  :      600.00
  volume of cell :       17.27
      direct lattice vectors                 reciprocal lattice vectors
    -0.000000000  2.051378543  2.051378543    -0.243738535  0.243738535  0.243738535
     2.051378543 -0.000000000  2.051378543     0.243738535 -0.243738535  0.243738535
     2.051378543  2.051378543  0.000000000     0.243738535  0.243738535 -0.243738535
  length of vectors
     2.901087357  2.901087357  2.901087357     0.422167526  0.422167526  0.422167526

VASP's OUTCAR for KTl3F6, relaxed in r2SCAN+D3(BJ)
  FREE ENERGIE OF THE ION-ELECTRON SYSTEM (eV)
  ---------------------------------------------------
  free  energy   TOTEN  =      -418.23063792 eV
  energy  without entropy=     -418.23063792  energy(sigma->0) =     -418.23063792
 Edisp (eV)   -1.29970
  in kB      -2.49571    -2.60307    -2.53340     0.00000     0.00000     0.04370
  external pressure =       -2.54 kB  Pullay stress =        0.00 kB
 VOLUME and BASIS-vectors are now :
 -----------------------------------------------------------------------------
  energy-cutoff  :      600.00
  volume of cell :      382.25
      direct lattice vectors                 reciprocal lattice vectors
     6.198332949  0.000000000 -0.000513613     0.161333560  0.000000000 -0.001706725
    -0.000000000  6.751583514 -0.000000000    -0.000000000  0.148113402  0.000000000
     0.096628181  0.000000000  9.134085567     0.000009072  0.000000000  0.109479938
  length of vectors
     6.198332970  6.751583514  9.134596660     0.161342588  0.148113402  0.109479939

VASP's OUTCAR for KTl3F6, relaxed in r2SCAN+D4
  FREE ENERGIE OF THE ION-ELECTRON SYSTEM (eV)
  ---------------------------------------------------
  free  energy   TOTEN  =      -417.94161226 eV
  energy  without entropy=     -417.94161226  energy(sigma->0) =     -417.94161226
  Edisp (eV):   -1.00597
  in kB      -2.46086    -2.62759    -2.49993     0.00000     0.00000     0.05020
  external pressure =       -2.53 kB  Pullay stress =        0.00 kB
 VOLUME and BASIS-vectors are now :
 -----------------------------------------------------------------------------
  energy-cutoff  :      600.00
  volume of cell :      383.97
      direct lattice vectors                 reciprocal lattice vectors
     6.210829049  0.000000000 -0.001364710     0.161008731  0.000000000 -0.001681967
    -0.000000000  6.757640323  0.000000000    -0.000000000  0.147980649  0.000000000
     0.095569210  0.000000000  9.148502250     0.000024018  0.000000000  0.109307259
  length of vectors
     6.210829199  6.757640323  9.149001415     0.161017516  0.147980649  0.109307262

VASP's OUTCAR for KTl3F6, relaxed in r2SCAN+rVV10
  FREE ENERGIE OF THE ION-ELECTRON SYSTEM (eV)
  ---------------------------------------------------
  free  energy   TOTEN  =      -410.11151866 eV
  energy  without entropy=     -410.11151866  energy(sigma->0) =     -410.11151866
  in kB      -2.71406    -2.81851    -2.83905     0.00000     0.00000     0.02030
  external pressure =       -2.79 kB  Pullay stress =        0.00 kB
 VOLUME and BASIS-vectors are now :
 -----------------------------------------------------------------------------
  energy-cutoff  :      600.00
  volume of cell :      378.42
      direct lattice vectors                 reciprocal lattice vectors
     6.172560513 -0.000000000  0.005052761     0.162008626  0.000000000 -0.001593161
    -0.000000000  6.734048648  0.000000000     0.000000000  0.148499076  0.000000000
     0.089528455 -0.000000000  9.104154690    -0.000089914 -0.000000000  0.109840846
  length of vectors
     6.172562581  6.734048648  9.104594882     0.162016460  0.148499076  0.109840882

VASP's OUTCAR for Hg gas, relaxed in r2SCAN+D3(BJ)
  FREE ENERGIE OF THE ION-ELECTRON SYSTEM (eV)
  ---------------------------------------------------
  free  energy   TOTEN  =       -48.82505417 eV
  energy  without entropy=      -48.82505417  energy(sigma->0) =      -48.82505417
 Edisp (eV)   -0.00050
  in kB      -0.02110    -0.02078    -0.02030    -0.00000     0.00000     0.00000
  external pressure =       -0.02 kB  Pullay stress =        0.00 kB
 VOLUME and BASIS-vectors are now :
 -----------------------------------------------------------------------------
  energy-cutoff  :      600.00
  volume of cell :     1441.88
      direct lattice vectors                 reciprocal lattice vectors
    11.000000000  0.000000000  0.000000000     0.090909091  0.000000000  0.000000000
     0.000000000 11.300000000  0.000000000     0.000000000  0.088495575  0.000000000
     0.000000000  0.000000000 11.600000000     0.000000000  0.000000000  0.086206897
  length of vectors
    11.000000000 11.300000000 11.600000000     0.090909091  0.088495575  0.086206897

VASP's OUTCAR for Hg gas, relaxed in r2SCAN+D4
  FREE ENERGIE OF THE ION-ELECTRON SYSTEM (eV)
  ---------------------------------------------------
  free  energy   TOTEN  =       -48.82503292 eV
  energy  without entropy=      -48.82503292  energy(sigma->0) =      -48.82503292
  Edisp (eV):   -0.00047
  in kB      -0.02103    -0.02072    -0.02024    -0.00000     0.00000     0.00000
  external pressure =       -0.02 kB  Pullay stress =        0.00 kB
 VOLUME and BASIS-vectors are now :
 -----------------------------------------------------------------------------
  energy-cutoff  :      600.00
  volume of cell :     1441.88
      direct lattice vectors                 reciprocal lattice vectors
    11.000000000  0.000000000  0.000000000     0.090909091  0.000000000  0.000000000
     0.000000000 11.300000000  0.000000000     0.000000000  0.088495575  0.000000000
     0.000000000  0.000000000 11.600000000     0.000000000  0.000000000  0.086206897
  length of vectors
    11.000000000 11.300000000 11.600000000     0.090909091  0.088495575  0.086206897

VASP's OUTCAR for Hg gas, relaxed in r2SCAN+rVV10
  FREE ENERGIE OF THE ION-ELECTRON SYSTEM (eV)
  ---------------------------------------------------
  free  energy   TOTEN  =       -47.96823163 eV
  energy  without entropy=      -47.96823163  energy(sigma->0) =      -47.96823163
  in kB      -0.02074    -0.02054    -0.02019    -0.00000     0.00000     0.00000
  external pressure =       -0.02 kB  Pullay stress =        0.00 kB
 VOLUME and BASIS-vectors are now :
 -----------------------------------------------------------------------------
  energy-cutoff  :      600.00
  volume of cell :     1441.88
      direct lattice vectors                 reciprocal lattice vectors
    11.000000000  0.000000000  0.000000000     0.090909091  0.000000000  0.000000000
     0.000000000 11.300000000  0.000000000     0.000000000  0.088495575  0.000000000
     0.000000000  0.000000000 11.600000000     0.000000000  0.000000000  0.086206897
  length of vectors
    11.000000000 11.300000000 11.600000000     0.090909091  0.088495575  0.086206897

VASP's OUTCAR for RbHgF3, relaxed in r2SCAN+D3(BJ)
  FREE ENERGIE OF THE ION-ELECTRON SYSTEM (eV)
  ---------------------------------------------------
  free  energy   TOTEN  =      -171.94300896 eV
  energy  without entropy=     -171.94300896  energy(sigma->0) =     -171.94300896
 Edisp (eV)   -0.70145
  in kB      -2.21047    -2.26171    -2.22831     0.00000    -0.00000     0.01518
  external pressure =       -2.23 kB  Pullay stress =        0.00 kB
 VOLUME and BASIS-vectors are now :
 -----------------------------------------------------------------------------
  energy-cutoff  :      600.00
  volume of cell :      180.33
      direct lattice vectors                 reciprocal lattice vectors
     3.507721436 -0.000000000 -5.185879547    -0.000362565  0.000000000 -0.193076559
     0.000000000 -6.261908713 -0.000000000    -0.090040395 -0.159695717 -0.060903193
    -5.560125387  3.130954356  0.010440965    -0.180080791  0.000000000 -0.121806387
  length of vectors
     6.260787199  6.261908713  6.381064058     0.193076899  0.193181763  0.217407192

VASP's OUTCAR for RbHgF3, relaxed in r2SCAN+D4
  FREE ENERGIE OF THE ION-ELECTRON SYSTEM (eV)
  ---------------------------------------------------
  free  energy   TOTEN  =      -171.69457304 eV
  energy  without entropy=     -171.69457304  energy(sigma->0) =     -171.69457304
  Edisp (eV):   -0.45023
  in kB      -2.17613    -2.22516    -2.18513     0.00000    -0.00000     0.01937
  external pressure =       -2.20 kB  Pullay stress =        0.00 kB
 VOLUME and BASIS-vectors are now :
 -----------------------------------------------------------------------------
  energy-cutoff  :      600.00
  volume of cell :      181.16
      direct lattice vectors                 reciprocal lattice vectors
     3.515279544 -0.000000000 -5.196284576    -0.000504515  0.000000000 -0.192786499
     0.000000000 -6.274729076 -0.000000000    -0.089989932 -0.159369431 -0.060878068
    -5.566031051  3.137364538  0.014566088    -0.179979864  0.000000000 -0.121756136
  length of vectors
     6.273640384  6.274729076  6.389363824     0.192787159  0.192880643  0.217295440

VASP's OUTCAR for RbHgF3, relaxed in r2SCAN+rVV10
  FREE ENERGIE OF THE ION-ELECTRON SYSTEM (eV)
  ---------------------------------------------------
  free  energy   TOTEN  =      -167.97169355 eV
  energy  without entropy=     -167.97169355  energy(sigma->0) =     -167.97169355
  in kB      -2.22290    -2.65521    -2.49725     0.00000     0.00000     0.21358
  external pressure =       -2.46 kB  Pullay stress =        0.00 kB
 VOLUME and BASIS-vectors are now :
 -----------------------------------------------------------------------------
  energy-cutoff  :      600.00
  volume of cell :      179.06
      direct lattice vectors                 reciprocal lattice vectors
     3.503918116  0.000000000 -5.161848710     0.000458295 -0.000000000 -0.193417946
    -0.000000000 -6.240034409  0.000000000    -0.089944330 -0.160255527 -0.061055173
    -5.550067299  3.120017204 -0.013150622    -0.179888661 -0.000000000 -0.122110347
  length of vectors
     6.238759834  6.240034409  6.366940185     0.193418489  0.193648007  0.217418645

VASP's OUTCAR for TlHgF3, relaxed in r2SCAN+D3(BJ)
  FREE ENERGIE OF THE ION-ELECTRON SYSTEM (eV)
  ---------------------------------------------------
  free  energy   TOTEN  =      -965.79306518 eV
  energy  without entropy=     -965.79306518  energy(sigma->0) =     -965.79306518
 Edisp (eV)   -3.04247
  in kB      -2.95550    -1.69530    -2.19863     0.02550     0.01393     0.00653
  external pressure =       -2.28 kB  Pullay stress =        0.00 kB
 VOLUME and BASIS-vectors are now :
 -----------------------------------------------------------------------------
  energy-cutoff  :      600.00
  volume of cell :      701.04
      direct lattice vectors                 reciprocal lattice vectors
     6.153773936 -0.003188723 -0.000401630     0.162501382 -0.000962546 -0.000394848
     0.052047005  8.786240144  0.001389347     0.000058966  0.113814000 -0.000145463
     0.031602458  0.016554892 12.965764573     0.000005027 -0.000012226  0.077126192
  length of vectors
     6.153774775  8.786394407 12.965813655     0.162504713  0.113814108  0.077126193

VASP's OUTCAR for TlHgF3, relaxed in r2SCAN+D4
  FREE ENERGIE OF THE ION-ELECTRON SYSTEM (eV)
  ---------------------------------------------------
  free  energy   TOTEN  =      -965.55663850 eV
  energy  without entropy=     -965.55663850  energy(sigma->0) =     -965.55663850
  Edisp (eV):   -2.78830
  in kB      -3.35436    -2.14223    -2.76191     0.06119     0.01174    -0.02104
  external pressure =       -2.75 kB  Pullay stress =        0.00 kB
 VOLUME and BASIS-vectors are now :
 -----------------------------------------------------------------------------
  energy-cutoff  :      600.00
  volume of cell :      708.46
      direct lattice vectors                 reciprocal lattice vectors
     6.206088584  0.003956548 -0.001112416     0.161132750 -0.001147264 -0.000376449
     0.062753186  8.813044839  0.001873843    -0.000072367  0.113468710 -0.000151953
     0.030385415  0.017365644 12.953062681     0.000013849 -0.000016513  0.077201809
  length of vectors
     6.206089945  8.813268452 12.953109961     0.161137274  0.113468834  0.077201812

VASP's OUTCAR for TlHgF3, relaxed in r2SCAN+rVV10
  FREE ENERGIE OF THE ION-ELECTRON SYSTEM (eV)
  ---------------------------------------------------
  free  energy   TOTEN  =      -947.74603168 eV
  energy  without entropy=     -947.74603168  energy(sigma->0) =     -947.74603168
  in kB      -3.82065    -2.38541    -3.04064     0.02872     0.02274     0.07429
  external pressure =       -3.08 kB  Pullay stress =        0.00 kB
 VOLUME and BASIS-vectors are now :
 -----------------------------------------------------------------------------
  energy-cutoff  :      600.00
  volume of cell :      693.97
      direct lattice vectors                 reciprocal lattice vectors
     6.111714176  0.009930077  0.003255534     0.163621663 -0.000785871 -0.000318275
     0.042011530  8.745990573  0.002427239    -0.000185723  0.114339025 -0.000095810
     0.025306700  0.010920119 12.982949363    -0.000040994 -0.000021179  0.077024198
  length of vectors
     6.111723110  8.746091811 12.982978620     0.163623860  0.114339216  0.077024212
